# Optical properties: K4CrIr2O8, polymorph S6

The nominal charges in K4CrIr2O8 are K +1, Cr +4, Ir +4 and O -2.

Optical properties of K4CrIr2O8 in polymorph S6
Structure: S6 (P-1), 30 atoms
Spins: collinear, with opposed sublattices, the lowest order found in this cell; U − J: Ir 2.1 eV, as calculated in VASP for this composition, chosen within the range tried to match HSE06's moment
No gap as relaxed, with no U and the relaxation's own spin order: S6 (P-1)
Method: independent electrons in r²SCAN+rVV10+U, shifted by 0.79 eV to HSE06's gap
Left out: excitons, local fields (not in the ±; a field response has them), transitions that need a phonon, spin–orbit coupling in the spectrum, bands over 22 eV up, transitions within an open shell
Not converged: absorption just above the edge, and so its onset and a film's efficiency
Not in the ±: the edges were sought only at the meshes' points, so the gaps are upper limits
HSE06 on one mesh only, with no error bar: S6 (P-1), 2×1×1
Not in the ±: spin–orbit coupling seems to widen the gap by so much that its run probably ended in another spin state, so the gap with that change is unreliable


VASP, diagonal of the static dielectric tensor before the shift (principal values and birefringence use the whole tensor)
     E(ev)        X           Y           Z
    0.000000    8.614568    3.739975    3.961047

VASP, HSE06's levels at the band edges (eV)
 spin component 1
 k-point     3 :       0.5000    0.5000    0.2500
  band No.  band energies     occupation
    131       3.1909      1.00000
    132       3.3336      1.00000
    133       4.7220      0.00000
    134       4.7888      0.00000
 spin component 2
 k-point     2 :       0.5000    0.0000    0.0000
  band No.  band energies     occupation
    131       3.1878      1.00000
    132       3.3055      1.00000
    133       4.6895      0.00000
    134       4.7617      0.00000

Direct transitions in r²SCAN+rVV10+U, with oscillator strengths f along x, y, z
lowest: 0.571 eV at (0.5, 0.167, 0.25) in spin 1, (Ir d 65% and O p 33%) → (Cr d 70% and O p 25%), f = 0.0019, 0.0004, 0.0002
lowest with f ≥ 0.05: 0.899 eV at (0.5, 0.167, 0.25) in spin 2, (Ir d 64% and O p 34%) → (Ir d 73% and O p 25%), f = 0.3610, 0.0013, 0.0092

First and highest prominent peaks of the mean ε₂ below 11 eV
1.80 eV: 4.46, Ir d → Ir d 43% and O p → Ir d 21%
4.60 eV: 6.84, O p → Cr d 33% and Ir d → Ir d 18%
8.12 eV: 6.19, O p → Cr d 21% and O p → O p 19%

Gap within each spin, in r²SCAN+U and in HSE06, both at 500 eV on a 2×1×1 mesh plus the band edges' points, with no rVV10 (eV)
spin 1: 0.59, 1.39
spin 2: 0.61, 1.38

Colour of daylight after 10 µm (CIELAB)
after the shift: L* 0, a* 0, b* 0
with no shift: L* 0, a* 0, b* 0

Values (± is the change between k-meshes, and at least the last digit)
Gap in r²SCAN+rVV10+U (eV): 0.57
Gap in HSE06 (eV): 1.36
Least direct gap after the shift (eV): 1.36
Gap in HSE06 with r²SCAN+U's spin–orbit change (eV): 1.52
Mean electronic permittivity after the shift: 4.50 ± 0.01
Most that the missing bands could add to it, by the sum rule: 0.68
Mean permittivity with no shift: 5.43
Mean index at 1064 nm: 2.227 ± 0.003
Birefringence at 1064 nm without local fields: 1.003 ± 0.011
Energy at which absorption first reaches 1 per µm (eV): 1.42 ± 0.01
Absorption 0.5 eV above the least direct gap (1/µm): 25.0 ± 3.7
Ideal solar efficiency of a 500 nm film (%): 30.8 ± 0.4
Solar limit of a perfect absorber with the same gap (%): 33.6 ± 0.1



Wall time and hardware
r²SCAN+rVV10+U, self-consistent (for the spectrum), in VASP at 600 eV, 30 atoms of S6 (P-1), 38 k-points, 160 bands: 2667 s on 16 CPU cores (AMD EPYC)
r²SCAN+rVV10+U, dielectric function at the held density (for the spectrum), in VASP at 600 eV, 30 atoms of S6 (P-1), 4 k-points, 288 bands: 129 s on 16 CPU cores (AMD EPYC)
r²SCAN+rVV10+U, dielectric function at the held density (for the spectrum), in VASP at 600 eV, 30 atoms of S6 (P-1), 15 k-points, 288 bands: 447 s on 16 CPU cores (AMD EPYC)
r²SCAN+rVV10+U, dipoles at single k-points at the held density (for the spectrum), in VASP at 600 eV, 30 atoms of S6 (P-1), 2 k-points, 176 bands: 80 s on 16 CPU cores (AMD EPYC)
r²SCAN+U, self-consistent (for HSE06's gap; the 4 passes that it took to settle the electrons), in VASP at 500 eV, 30 atoms of S6 (P-1), 2 k-points, 160 bands: 622 s on 16 CPU cores (AMD EPYC)
r²SCAN+U, continued with the band edges' points (for HSE06's gap), in VASP at 500 eV, 30 atoms of S6 (P-1), 4 k-points, 160 bands: 101 s on 16 CPU cores (AMD EPYC)
HSE06, self-consistent from converged r²SCAN+U orbitals (for HSE06's gap), in VASP at 500 eV, 30 atoms of S6 (P-1), 4 k-points, 152 bands: 439 s on 16 CPU cores (AMD EPYC)
r²SCAN+U, self-consistent (for the spin–orbit change; the 2 passes that it took to settle the electrons), in VASP at 500 eV, 30 atoms of S6 (P-1), 4 k-points, 165 bands: 393 s on 60 CPU cores (Intel(R) Xeon(R) Processor)
r²SCAN+U, continued with the band edges' points (for the spin–orbit change), in VASP at 500 eV, 30 atoms of S6 (P-1), 6 k-points, 160 bands: 83 s on 60 CPU cores (Intel(R) Xeon(R) Processor)
Rough PBE+U steps, only to start the orbitals of spinors (for the spin–orbit change), in VASP at 500 eV, 30 atoms of S6 (P-1), 4 k-points, 330 bands: 95 s on 60 CPU cores (Intel(R) Xeon(R) Processor)
r²SCAN+U with spin–orbit coupling, self-consistent (for the spin–orbit change; the 2 passes that it took to settle the electrons), in VASP at 500 eV, 30 atoms of S6 (P-1), 4 k-points, 330 bands: 599 s on 60 CPU cores (Intel(R) Xeon(R) Processor)
r²SCAN+U with spin–orbit coupling, continued with the band edges' points (for the spin–orbit change), in VASP at 500 eV, 30 atoms of S6 (P-1), 6 k-points, 320 bands: 180 s on 60 CPU cores (Intel(R) Xeon(R) Processor)

Further known sources of error: the limited number of empty bands; the electrons' incomplete convergence.
